# More states and competing phases in DFT: Li4MgN2O8

DFT here is VASP in r²SCAN+rVV10.

S2, as DFT relaxed it:
P-1; a 6.143, b 8.349, c 11.882, α 105.0, β 104.9, γ 90.1
Li 2i 0.028 0.059 0.816
Li 2i 0.461 0.441 0.183
Li 2i 0.853 0.362 0.962
Li 1h 0.500 0.500 0.500
Li 2i 0.043 0.563 0.824
Li 1g 0.000 0.500 0.500
Li 2i 0.358 0.863 0.961
Li 2i 0.251 0.999 0.501
Li 2i 0.533 0.061 0.825
Mg 2i 0.351 0.359 0.957
Mg 2i 0.144 0.141 0.043
N 2i 0.631 0.216 0.335
N 2i 0.546 0.281 0.664
N 2i 0.047 0.285 0.664
N 2i 0.867 0.783 0.663
O 2i 0.706 0.340 0.423
O 2i 0.657 0.415 0.074
O 2i 0.035 0.160 0.577
O 2i 0.334 0.111 0.927
O 2i 0.019 0.269 0.763
O 2i 0.915 0.573 0.344
O 2i 0.817 0.924 0.654
O 2i 0.503 0.232 0.238
O 2i 0.465 0.843 0.423
O 2i 0.161 0.390 0.073
O 2i 0.519 0.266 0.762
O 2i 0.416 0.576 0.344
O 2i 0.162 0.916 0.074
O 2i 0.682 0.074 0.342
O 2i 0.206 0.343 0.423
O 2i 0.995 0.770 0.762
Li has 4 to 6 O at 1.91–2.32 Å; Mg has 4 O at 2.00–2.01 Å; N has 3 O at 1.25–1.26 Å.

The relaxation of S2 on the coarser k-mesh, printed by the script:
step   energy/eV  volume/Å³  force/(eV/Å)  pressure/GPa  cycles
   1  -425.83269    570.745        0.4076         0.578       9
   2  -425.80838    559.403        0.4038         1.614      11
   3  -425.85878    565.255        0.1184         0.101       9
   4  -425.84831    568.293        0.1835        -0.878      12
   5  -425.87316    568.118        0.0643        -0.207      11
   6  -425.86812    568.248        0.0645        -0.253      11
   7  -425.87318    567.314        0.0513        -0.206      11
   8  -425.87178     566.67        0.0661        -0.214      11
   9  -425.87568    567.066        0.0385        -0.203      11

VASP's OSZICAR for S2, on the final 4×3×2 k-mesh:
       N       E                     dE             d eps       ncg     rms          rms(c)
DAV:   1    -0.426119551136E+03   -0.42612E+03   -0.83818E+00  7920   0.197E+01    0.434E+00
DAV:   2    -0.425934695176E+03    0.18486E+00   -0.86858E-01  8835   0.722E+00    0.239E+00
DAV:   3    -0.425899808448E+03    0.34887E-01   -0.13252E-01  9015   0.166E+00    0.118E+00
DAV:   4    -0.425878396739E+03    0.21412E-01   -0.40780E-02  8910   0.944E-01    0.280E-01
DAV:   5    -0.425875573078E+03    0.28237E-02   -0.73566E-03  9045   0.489E-01    0.178E-01
DAV:   6    -0.425874426957E+03    0.11461E-02   -0.21380E-03  9000   0.212E-01    0.586E-02
DAV:   7    -0.425874353130E+03    0.73827E-04   -0.75853E-04  8580   0.894E-02    0.335E-02
DAV:   8    -0.425874311434E+03    0.41696E-04   -0.13085E-04  7605   0.451E-02    0.126E-02
DAV:   9    -0.425874320376E+03   -0.89417E-05   -0.10740E-05  5025   0.232E-02
   1 F= -.42587432E+03 E0= -.42587432E+03  d E =-.185984E-11

S5, as DFT relaxed it:
P1; a 6.152, b 8.346, c 11.477, α 84.6, β 75.5, γ 89.9
Li 0.794 0.596 0.176
Li 0.708 0.889 0.826
Li 0.604 0.843 0.038
Li 0.501 0.998 0.500
Li 0.890 0.633 0.962
Li 0.782 0.102 0.186
Li 0.201 0.410 0.824
Li 0.108 0.394 0.035
Li 0.752 0.500 0.501
Li 0.293 0.598 0.176
Li 0.212 0.892 0.817
Li 0.002 0.000 0.499
Li 0.389 0.633 0.961
Li 0.282 0.102 0.185
Li 0.705 0.412 0.816
Li 0.250 0.500 0.502
Mg 0.893 0.130 0.958
Mg 0.101 0.860 0.045
Mg 0.605 0.378 0.040
Mg 0.393 0.130 0.958
N 0.885 0.704 0.664
N 0.294 0.799 0.336
N 0.205 0.199 0.667
N 0.116 0.299 0.338
N 0.384 0.702 0.664
N 0.795 0.798 0.336
N 0.705 0.197 0.666
N 0.616 0.298 0.338
O 0.267 0.865 0.237
O 0.941 0.849 0.655
O 0.329 0.652 0.344
O 0.752 0.646 0.761
O 0.286 0.879 0.423
O 0.405 0.894 0.929
O 0.717 0.120 0.577
O 0.089 0.623 0.074
O 0.245 0.362 0.241
O 0.174 0.347 0.660
O 0.064 0.153 0.345
O 0.225 0.129 0.766
O 0.043 0.379 0.425
O 0.408 0.373 0.925
O 0.459 0.618 0.579
O 0.587 0.135 0.074
O 0.769 0.864 0.237
O 0.440 0.847 0.655
O 0.830 0.651 0.344
O 0.251 0.644 0.760
O 0.785 0.878 0.423
O 0.908 0.894 0.929
O 0.218 0.122 0.578
O 0.589 0.604 0.073
O 0.745 0.359 0.241
O 0.676 0.345 0.658
O 0.563 0.152 0.346
O 0.722 0.127 0.765
O 0.543 0.380 0.424
O 0.905 0.372 0.925
O 0.957 0.619 0.579
O 0.088 0.099 0.074
Li has 3 to 6 O at 1.90–2.31 Å; Mg has 4 O at 1.96–2.05 Å; N has 3 O at 1.24–1.26 Å.

The relaxation of S5 on the coarser k-mesh, printed by the script:
step   energy/eV  volume/Å³  force/(eV/Å)  pressure/GPa  cycles
   1  -425.74713    571.609        0.4171         0.572      11
   2  -425.72464    560.248        0.4451         1.598      11
   3  -425.76884    566.824        0.1534        -0.039       9
   4   -425.7662    567.772        0.2352        -0.695      12
   5  -425.76331     569.05        0.1968         -0.41      10
   6  -425.77901     568.35        0.1696        -0.096       9
   7  -425.77705     569.21        0.1164        -0.337      12
   8  -425.78197    568.195        0.1099        -0.294      11
   9  -425.77849    567.713         0.096        -0.251      11
  10  -425.78412    568.443        0.0965        -0.186       9
  11  -425.78405    567.495        0.0718        -0.127      11
  12  -425.78535    568.085        0.0625        -0.272      12
  13  -425.78747    567.937        0.0678        -0.259      11
  14  -425.78702    567.405        0.0509        -0.143      11
  15  -425.79001    568.089        0.0815        -0.213      11
  16  -425.79083    567.621         0.042        -0.206      11
  17  -425.79103     567.46        0.0409        -0.199      11
  18   -425.7906    567.947        0.0489        -0.227      11
  19  -425.79131    567.919        0.0371         -0.23      11

VASP's OSZICAR for S5, on the final 4×3×2 k-mesh:
       N       E                     dE             d eps       ncg     rms          rms(c)
DAV:   1    -0.426042344346E+03   -0.42604E+03   -0.83081E+00  7920   0.196E+01    0.438E+00
DAV:   2    -0.425861636480E+03    0.18071E+00   -0.89232E-01  8850   0.728E+00    0.246E+00
DAV:   3    -0.425824567542E+03    0.37069E-01   -0.13678E-01  8880   0.168E+00    0.119E+00
DAV:   4    -0.425802661122E+03    0.21906E-01   -0.41431E-02  8880   0.100E+00    0.282E-01
DAV:   5    -0.425799694721E+03    0.29664E-02   -0.75779E-03  8910   0.499E-01    0.186E-01
DAV:   6    -0.425798524394E+03    0.11703E-02   -0.24808E-03  8970   0.231E-01    0.662E-02
DAV:   7    -0.425798431212E+03    0.93183E-04   -0.72430E-04  8610   0.107E-01    0.329E-02
DAV:   8    -0.425798429808E+03    0.14032E-05   -0.16870E-04  7845   0.493E-02
   1 F= -.42579843E+03 E0= -.42579843E+03  d E =-.188242E-35

S15, as DFT relaxed it:
Pc; a 11.257, b 3.104, c 8.120, α 90.0, β 95.2, γ 90.0
Li 2a 0.324 0.990 0.238
Li 2a 0.683 0.510 0.034
Li 2a 0.465 0.497 0.006
Li 2a 0.006 0.746 0.134
Mg 2a 0.546 0.003 0.266
N 2a 0.839 0.317 0.338
N 2a 0.167 0.815 0.433
O 2a 0.925 0.262 0.253
O 2a 0.583 0.004 0.021
O 2a 0.079 0.237 0.014
O 2a 0.437 0.501 0.252
O 2a 0.262 0.022 0.996
O 2a 0.848 0.223 0.487
O 2a 0.161 0.708 0.284
O 2a 0.742 0.472 0.275
Li has 4 to 6 O at 1.90–2.27 Å; Mg has 4 O at 1.98–2.07 Å; N has 3 O at 1.24–1.27 Å.

The relaxation of S15 on the coarser k-mesh, printed by the script:
step   energy/eV  volume/Å³  force/(eV/Å)  pressure/GPa  cycles
   1   -212.8299    283.561        0.3989         0.599      10
   2  -212.81422    277.924        0.3883          1.73      11
   3  -212.84364    281.551        0.0587         0.081       9
   4  -212.83235    283.324        0.2425        -0.902       9
   5  -212.84843    282.588        0.0387        -0.297      11

VASP's OSZICAR for S15, on the final 7×3×2 k-mesh:
       N       E                     dE             d eps       ncg     rms          rms(c)
DAV:   1    -0.212965630674E+03   -0.21297E+03   -0.40355E+00  4656   0.198E+01    0.269E+00
DAV:   2    -0.212906905963E+03    0.58725E-01   -0.50137E-01  5184   0.708E+00    0.177E+00
DAV:   3    -0.212871234557E+03    0.35671E-01   -0.48175E-02  5352   0.163E+00    0.819E-01
DAV:   4    -0.212853274425E+03    0.17960E-01   -0.24207E-02  5056   0.875E-01    0.209E-01
DAV:   5    -0.212852150417E+03    0.11240E-02   -0.49694E-03  5360   0.485E-01    0.151E-01
DAV:   6    -0.212851337711E+03    0.81271E-03   -0.11961E-03  5240   0.260E-01    0.467E-02
DAV:   7    -0.212851299431E+03    0.38281E-04   -0.47102E-04  5040   0.117E-01    0.323E-02
DAV:   8    -0.212851247102E+03    0.52329E-04   -0.96010E-05  4480   0.654E-02    0.118E-02
DAV:   9    -0.212851254503E+03   -0.74012E-05   -0.13130E-05  3184   0.381E-02
   1 F= -.21285125E+03 E0= -.21285125E+03  d E =-.918696E-14

S16, as DFT relaxed it:
P21; a 8.355, b 3.082, c 11.128, α 90.0, β 95.9, γ 90.0
Li 2a 0.654 0.258 0.686
Li 2a 0.904 0.753 0.539
Li 2a 0.752 0.490 0.999
Li 2a 0.143 0.244 0.675
Mg 2a 0.371 0.748 0.538
N 2a 0.048 0.567 0.165
N 2a 0.448 0.423 0.837
O 2a 0.631 0.982 0.076
O 2a 0.384 0.251 0.424
O 2a 0.869 0.999 0.921
O 2a 0.144 0.750 0.570
O 2a 0.382 0.274 0.739
O 2a 0.903 0.472 0.156
O 2a 0.595 0.509 0.845
O 2a 0.110 0.734 0.261
Li has 3 to 6 O at 1.92–2.30 Å; Mg has 4 O at 1.96–2.05 Å; N has 3 O at 1.24–1.26 Å.

The relaxation of S16 on the coarser k-mesh, printed by the script:
step   energy/eV  volume/Å³  force/(eV/Å)  pressure/GPa  cycles
   1  -212.81674    286.712        0.4082         0.583       9
   2  -212.80797    281.014        0.4394         1.639      11
   3  -212.83265    284.494        0.1042        -0.168      10
   4  -212.82175    284.838        0.2181        -0.785      11
   5  -212.83575    284.637        0.0665        -0.097       9
   6  -212.83539    285.129        0.0721        -0.254      12
   7  -212.83926    285.025        0.0315        -0.216       9

VASP's OSZICAR for S16, on the final 8×3×2 k-mesh:
       N       E                     dE             d eps       ncg     rms          rms(c)
DAV:   1    -0.212990722589E+03   -0.21299E+03   -0.41341E+00  5840   0.202E+01    0.266E+00
DAV:   2    -0.212908975550E+03    0.81747E-01   -0.56182E-01  6504   0.794E+00    0.179E+00
DAV:   3    -0.212871045946E+03    0.37930E-01   -0.55915E-02  6888   0.183E+00    0.954E-01
DAV:   4    -0.212845570643E+03    0.25475E-01   -0.38453E-02  6392   0.108E+00    0.258E-01
DAV:   5    -0.212844510816E+03    0.10598E-02   -0.73424E-03  6528   0.645E-01    0.174E-01
DAV:   6    -0.212843688676E+03    0.82214E-03   -0.17657E-03  6616   0.313E-01    0.647E-02
DAV:   7    -0.212843599900E+03    0.88776E-04   -0.65910E-04  6608   0.158E-01    0.460E-02
DAV:   8    -0.212843570797E+03    0.29104E-04   -0.13342E-04  6016   0.853E-02    0.152E-02
DAV:   9    -0.212843580787E+03   -0.99906E-05   -0.23082E-05  4568   0.439E-02    0.391E-03
DAV:  10    -0.212843582430E+03   -0.16427E-05   -0.41335E-06  3400   0.157E-02
   1 F= -.21284358E+03 E0= -.21284358E+03  d E =-.145177E-41

S57, as DFT relaxed it:
P1; a 3.002, b 7.234, c 14.058, α 75.6, β 89.7, γ 89.5
Li 0.943 0.685 0.435
Li 0.948 0.217 0.636
Li 0.438 0.571 0.565
Li 0.576 0.764 0.054
Li 0.952 0.367 0.282
Li 0.451 0.893 0.717
Li 0.456 0.039 0.362
Li 0.885 0.341 0.944
Mg 0.944 0.959 0.521
Mg 0.442 0.299 0.477
N 0.360 0.479 0.767
N 0.477 0.342 0.107
N 0.941 0.951 0.885
N 0.980 0.782 0.233
O 0.381 0.481 0.857
O 0.937 0.440 0.526
O 0.665 0.485 0.052
O 0.443 0.817 0.472
O 0.448 0.328 0.197
O 0.772 0.083 0.914
O 0.030 0.631 0.301
O 0.233 0.335 0.744
O 0.094 0.807 0.946
O 0.445 0.066 0.597
O 0.064 0.776 0.146
O 0.945 0.192 0.400
O 0.852 0.930 0.252
O 0.473 0.626 0.703
O 0.329 0.217 0.070
O 0.950 0.955 0.795
Li has 4 to 6 O at 1.83–2.44 Å; Mg has 5 O at 2.02–2.11 Å; N has 3 O at 1.23–1.27 Å.

The relaxation of S57 on the coarser k-mesh, printed by the script:
step   energy/eV  volume/Å³  force/(eV/Å)  pressure/GPa  cycles
   1  -212.53102    296.748        0.3645         0.576      10
   2  -212.51721    290.852        0.3611         1.689      12
   3  -212.54119    296.069        0.1344        -0.215      12
   4  -212.53921    295.373        0.1606        -0.304       9
   5  -212.54719    295.941        0.0612        -0.097      11
   6  -212.54522    295.537        0.0664        -0.093      11
   7  -212.54853     295.65        0.0277        -0.084       9

VASP's OSZICAR for S57, on the final 8×4×2 k-mesh:
       N       E                     dE             d eps       ncg     rms          rms(c)
DAV:   1    -0.212639988742E+03   -0.21264E+03   -0.38975E+00 10368   0.196E+01    0.277E+00
DAV:   2    -0.212586319775E+03    0.53669E-01   -0.52816E-01 11416   0.702E+00    0.163E+00
DAV:   3    -0.212568703982E+03    0.17616E-01   -0.54757E-02 11832   0.163E+00    0.797E-01
DAV:   4    -0.212558311100E+03    0.10393E-01   -0.15230E-02 11904   0.103E+00    0.198E-01
DAV:   5    -0.212556894352E+03    0.14167E-02   -0.42790E-03 12192   0.484E-01    0.126E-01
DAV:   6    -0.212556056009E+03    0.83834E-03   -0.10373E-03 11648   0.231E-01    0.452E-02
DAV:   7    -0.212555855593E+03    0.20042E-03   -0.31784E-04 11736   0.120E-01    0.259E-02
DAV:   8    -0.212555831933E+03    0.23660E-04   -0.14584E-04 11856   0.773E-02    0.104E-02
DAV:   9    -0.212555835133E+03   -0.32000E-05   -0.28760E-05  9280   0.392E-02
   1 F= -.21255584E+03 E0= -.21255584E+03  d E =-.793224E-15

Li2MgO2, as DFT relaxed it:
P-3m1; a 3.072, b 3.072, c 5.112, α 90.0, β 90.0, γ 120.0
Li 2d 0.667 0.333 0.369
Mg 1a 0.000 0.000 0.000
O 2d 0.333 0.667 0.234
Li has 4 O at 1.90–2.03 Å; Mg has 6 O at 2.14 Å.

The relaxation of Li2MgO2 on the coarser k-mesh, printed by the script:
step  energy/eV  volume/Å³  force/(eV/Å)  pressure/GPa  cycles
   1  -35.64103     42.183        0.1192        -1.215       8
   2  -35.64383     41.767        0.0056         0.028      10

VASP's OSZICAR for Li2MgO2, on the final 9×9×5 k-mesh:
       N       E                     dE             d eps       ncg     rms          rms(c)
DAV:   1    -0.356576647935E+02   -0.35658E+02   -0.95603E-01  3568   0.672E+00    0.119E+00
DAV:   2    -0.356480868385E+02    0.95780E-02   -0.28742E-02  4912   0.106E+00    0.686E-01
DAV:   3    -0.356448720868E+02    0.32148E-02   -0.48170E-03  4208   0.368E-01    0.299E-01
DAV:   4    -0.356440582919E+02    0.81379E-03   -0.73386E-04  4480   0.205E-01    0.786E-02
DAV:   5    -0.356438781010E+02    0.18019E-03   -0.14895E-04  3872   0.759E-02    0.879E-03
DAV:   6    -0.356438893724E+02   -0.11271E-04   -0.13935E-05  5376   0.227E-02    0.505E-03
DAV:   7    -0.356438930974E+02   -0.37250E-05   -0.27081E-07  2416   0.501E-03    0.237E-03
DAV:   8    -0.356438939156E+02   -0.81822E-06   -0.19252E-07  2336   0.258E-03
   1 F= -.35643894E+02 E0= -.35643894E+02  d E =-.124099E-11

MgN2O6, as DFT relaxed it:
Pa-3; a 7.490, b 7.490, c 7.490, α 90.0, β 90.0, γ 90.0
Mg 4b 0.500 0.500 0.500
N 8c 0.678 0.178 0.322
O 24d 0.561 0.204 0.821
Mg has 6 O at 2.08 Å; N has 3 O at 1.25 Å.

The relaxation of MgN2O6 on the coarser k-mesh, printed by the script:
step   energy/eV  volume/Å³  force/(eV/Å)  pressure/GPa  cycles
   1  -262.01956    431.191        0.1475        -0.738       7
   2  -262.05869    422.625        0.1397        -0.014       9
   3  -262.06782    420.257        0.0064        -0.281       9

VASP's OSZICAR for MgN2O6, on the final 3×3×3 k-mesh:
       N       E                     dE             d eps       ncg     rms          rms(c)
DAV:   1    -0.262104564949E+03   -0.26210E+03   -0.45380E+00  1400   0.205E+01    0.205E+00
DAV:   2    -0.262067547884E+03    0.37017E-01   -0.36510E-01  1688   0.417E+00    0.890E-01
DAV:   3    -0.262069425575E+03   -0.18777E-02   -0.44656E-02  1752   0.883E-01    0.451E-01
DAV:   4    -0.262069567456E+03   -0.14188E-03   -0.82719E-03  1864   0.639E-01    0.200E-01
DAV:   5    -0.262068708659E+03    0.85880E-03   -0.18212E-03  1728   0.313E-01    0.245E-02
DAV:   6    -0.262068761735E+03   -0.53076E-04   -0.37412E-04  1608   0.750E-02    0.196E-02
DAV:   7    -0.262068765100E+03   -0.33651E-05   -0.11518E-05   968   0.298E-02
   1 F= -.26206877E+03 E0= -.26206877E+03  d E =-.127249E-11

Li6MgO4, as DFT relaxed it:
P42/nmc (origin choice 1); a 6.500, b 6.500, c 4.609, α 90.0, β 90.0, γ 90.0
Li 4d 0.000 0.500 0.454
Li 8f 0.283 0.717 0.500
Mg 2b 0.500 0.500 0.000
O 8g 0.740 0.000 0.286
Li has 4 O at 1.91–2.09 Å; Mg has 4 O at 1.96 Å.

The relaxation of Li6MgO4 on the coarser k-mesh, printed by the script:
step   energy/eV  volume/Å³  force/(eV/Å)  pressure/GPa  cycles
   1  -150.71296    195.131        0.0668        -0.219      10
   2  -150.71504    194.723        0.0088        -0.014      12

VASP's OSZICAR for Li6MgO4, on the final 5×4×4 k-mesh:
       N       E                     dE             d eps       ncg     rms          rms(c)
DAV:   1    -0.150769409404E+03   -0.15077E+03   -0.24442E+00  3000   0.110E+01    0.388E+00
DAV:   2    -0.150729430615E+03    0.39979E-01   -0.88837E-02  4056   0.258E+00    0.200E+00
DAV:   3    -0.150724182350E+03    0.52483E-02   -0.13558E-02  3192   0.531E-01    0.625E-01
DAV:   4    -0.150723036203E+03    0.11461E-02   -0.45044E-03  4080   0.631E-01    0.128E-01
DAV:   5    -0.150722837347E+03    0.19886E-03   -0.12793E-03  3848   0.266E-01    0.624E-02
DAV:   6    -0.150722706624E+03    0.13072E-03   -0.86020E-05  3712   0.814E-02    0.288E-02
DAV:   7    -0.150722721097E+03   -0.14472E-04   -0.32637E-05  3680   0.333E-02    0.751E-03
DAV:   8    -0.150722707139E+03    0.13957E-04   -0.17791E-06  2088   0.138E-02    0.309E-03
DAV:   9    -0.150722713575E+03   -0.64357E-05   -0.65172E-07  2000   0.109E-02
   1 F= -.15072271E+03 E0= -.15072271E+03  d E =-.719196E-14
